# Phonons of CuCl in DFT: Na13Li5Cu4Ag2Cl24

Calculated with VASP (r²SCAN+rVV10) and phonopy.

## The displacements

| Run | Atom | Displacement (Å) | Energy above the undisplaced cell (meV) | Restoring force over displacement (eV/Å²) | Electronic steps |
| --- | --- | --- | --- | --- | --- |
| 1 | Cl 1 | 0.0000 0.0141 0.0141 | 0.84 | 5.899 | 12 |
| 2 | Cu 28 | 0.0000 0.0141 0.0141 | 0.24 | 2.865 | 12 |
| 3 | Cl 1 | 0.0000 −0.0141 −0.0141 | 0.85 | 5.901 | 12 |
| 4 | Cu 28 | 0.0000 −0.0141 −0.0141 | 0.24 | 2.867 | 12 |

## The run that the report quotes

```
DAV:   6    -0.470512232474E+03    0.41644E-02   -0.50401E-02  4408   0.134E+00    0.209E-01
DAV:   7    -0.470513027079E+03   -0.79461E-03   -0.89942E-03  6352   0.325E-01    0.165E-01
DAV:   8    -0.470513010174E+03    0.16905E-04   -0.50492E-04  5152   0.144E-01    0.102E-01
DAV:   9    -0.470513025203E+03   -0.15030E-04   -0.16575E-04  4576   0.967E-02    0.456E-02
DAV:  10    -0.470513009377E+03    0.15826E-04   -0.33279E-05  4592   0.351E-02    0.324E-02
DAV:  11    -0.470513002052E+03    0.73255E-05   -0.31826E-05  4644   0.249E-02    0.223E-02
DAV:  12    -0.470513002109E+03   -0.56854E-07   -0.62564E-06  2848   0.119E-02
   1 F= -.47051300E+03 E0= -.47051300E+03  d E =-.240507E-18
```

```
  FREE ENERGIE OF THE ION-ELECTRON SYSTEM (eV)
  ---------------------------------------------------
  free  energy   TOTEN  =      -470.51300211 eV

  energy  without entropy=     -470.51300211  energy(sigma->0) =     -470.51300211
 POSITION                                       TOTAL-FORCE (eV/Angst)
 -----------------------------------------------------------------------------------
      3.99100      3.97686      3.97686        -0.003402      0.083448      0.083448
      3.99100      6.65167      6.65167         0.001109     -0.011300     -0.011300
      3.99100      9.31234      9.31234        -0.001369     -0.011761     -0.011761
      6.65167      3.99100      6.65167        -0.006622     -0.000416     -0.006196
      6.65167      6.65167      9.31234         0.000012     -0.000261     -0.000443
      6.65167      9.31234     11.97301         0.006533     -0.006320     -0.000424
      9.31234      3.99100      9.31234        -0.005268     -0.001782     -0.005070
      9.31234      6.65167     11.97301         0.005306     -0.004825     -0.001561
      9.31234      9.31234     14.63367         0.000191     -0.000381     -0.000450
      6.65167      6.65167      3.99100        -0.006622     -0.006196     -0.000416
      6.65167      9.31234      6.65167         0.000012     -0.000443     -0.000261
      6.65167     11.97301      9.31234         0.006533     -0.000424     -0.006320
      9.31234      6.65167      6.65167        -0.000102     -0.000159     -0.000159
      9.31234      9.31234      9.31234         0.000224     -0.000211     -0.000211
      9.31234     11.97301     11.97301         0.000056      0.000079      0.000079
     11.97301      6.65167      9.31234         0.000094      0.000379      0.000240
     11.97301      9.31234     11.97301        -0.000078     -0.000355      0.000012
     11.97301     11.97301     14.63367        -0.000119      0.000108     -0.000045
      9.31234      9.31234      3.99100        -0.005268     -0.005070     -0.001782
      9.31234     11.97301      6.65167         0.005306     -0.001561     -0.004825
      9.31234     14.63367      9.31234         0.000191     -0.000450     -0.000381
     11.97301      9.31234      6.65167         0.000094      0.000240      0.000379
     11.97301     11.97301      9.31234        -0.000078      0.000012     -0.000355
     11.97301     14.63367     11.97301        -0.000119     -0.000045      0.000108
     14.63367      9.31234      9.31234        -0.000381     -0.000120     -0.000120
     14.63367     11.97301     11.97301         0.000089      0.000020      0.000020
     14.63367     14.63367     14.63367         0.000090     -0.000206     -0.000206
      0.00000      0.00000      0.00000        -0.000017      0.000001      0.000001
      0.00000      2.66067      2.66067         0.000811     -0.000037     -0.000037
      0.00000      5.32134      5.32134        -0.000740     -0.000036     -0.000036
      2.66067      0.00000      2.66067         0.000212      0.000947     -0.000190
      2.66067      2.66067      5.32134         0.000157      0.003523      0.003145
      2.66067      5.32134      7.98200        -0.000323     -0.000189      0.000823
      5.32134      0.00000      5.32134         0.000141      0.000156     -0.000284
      5.32134      2.66067      7.98200        -0.000160     -0.000316      0.000077
      5.32134      5.32134     10.64267         0.000027      0.000111      0.000074
      2.66067      2.66067      0.00000         0.000212     -0.000190      0.000947
      2.66067      5.32134      2.66067         0.000157      0.003145      0.003523
      2.66067      7.98200      5.32134        -0.000323      0.000823     -0.000189
      5.32134      2.66067      2.66067         0.026182     -0.022416     -0.022416
      5.32134      5.32134      5.32134        -0.022310     -0.019355     -0.019355
      5.32134      7.98200      7.98200        -0.000053      0.001499      0.001499
      7.98200      2.66067      5.32134        -0.000055     -0.000465     -0.000443
      7.98200      5.32134      7.98200         0.000730     -0.000009      0.000748
      7.98200      7.98200     10.64267        -0.000809      0.000715      0.000051
      5.32134      5.32134      0.00000         0.000141     -0.000284      0.000156
      5.32134      7.98200      2.66067        -0.000160      0.000077     -0.000316
      5.32134     10.64267      5.32134         0.000027      0.000074      0.000111
      7.98200      5.32134      2.66067        -0.000055     -0.000443     -0.000465
      7.98200      7.98200      5.32134         0.000730      0.000748     -0.000009
      7.98200     10.64267      7.98200        -0.000809      0.000051      0.000715
     10.64267      5.32134      5.32134         0.000077     -0.000006     -0.000006
     10.64267      7.98200      7.98200        -0.000007     -0.000050     -0.000050
     10.64267     10.64267     10.64267        -0.000193     -0.000071     -0.000071
 -----------------------------------------------------------------------------------
    total drift:                                0.000880      0.002531      0.002517
```

## Frequencies at the wave vectors that the supercell holds, in THz

(0.000, 0.000, 0.333): 0.72 0.72 2.98 5.73 5.73 7.43

(0.333, 0.000, −0.333): 0.79 1.08 3.53 6.52 7.23 7.51

(0.333, 0.333, 0.000): 0.81 0.81 3.33 6.57 6.57 7.14
